# A pull to the peak of the stress for Eu: Yb8Sm4Eu15

Its self-consistent runs, the preliminary ones and those for corrections included. Energies and band edges depend on the program, functional, cutoff and k-points. This build of our DFT code has its own zero of energy, so its totals and levels can't be compared with an earlier build's, and its gaps can differ too
| Program | Functional | Cutoff (eV) | Cell | Å³/atom | k-points | Energy (eV) | Pressure (GPa) | Largest force (eV/Å) |
| --- | --- | --- | --- | --- | --- | --- | --- | --- |
| Our DFT code | r2scan+rvv10 (spin) | 500 | Eu2 | 40.961 | 21 | −25.63984 | 0.196 | 0.0000 |
| Our DFT code | r2scan+rvv10 (spin) | 500 | Eu2 | 41.663 | 105 | −25.64350 | 0.001 | 0.0000 |
| Our DFT code | r2scan+rvv10 (spin) | 500 | Eu2 | 41.652 | 198 | −25.64292 | −0.000 | 0.0000 |
| Our DFT code | r2scan+rvv10 (spin) | 500 | Eu2 | 41.833 | 336 | −25.64152 | −0.068 | 0.0000 |
| Our DFT code | r2scan+rvv10 (spin) | 500 | Eu2 | 42.429 | 336 | −25.64089 | −0.281 | 0.0000 |
| Our DFT code | r2scan+rvv10 (spin) | 500 | Eu2 | 41.944 | 336 | −25.64156 | −0.108 | 0.0000 |
| Our DFT code | r2scan+rvv10 (spin) | 500 | Eu2 | 42.805 | 336 | −25.62924 | −0.376 | 0.0000 |
| Our DFT code | r2scan+rvv10 (spin) | 500 | Eu2 | 42.884 | 336 | −25.62926 | −0.402 | 0.0000 |
| Our DFT code | r2scan+rvv10 (spin) | 500 | Eu2 | 44.112 | 336 | −25.59340 | −0.740 | 0.0000 |
| Our DFT code | r2scan+rvv10 (spin) | 500 | Eu2 | 44.196 | 336 | −25.59341 | −0.765 | 0.0000 |
| Our DFT code | r2scan+rvv10 (spin) | 500 | Eu2 | 45.485 | 336 | −25.53655 | −1.064 | 0.0000 |
| Our DFT code | r2scan+rvv10 (spin) | 500 | Eu2 | 45.559 | 336 | −25.53656 | −1.083 | 0.0000 |
| Our DFT code | r2scan+rvv10 (spin) | 500 | Eu2 | 46.902 | 336 | −25.46283 | −1.322 | 0.0000 |
| Our DFT code | r2scan+rvv10 (spin) | 500 | Eu2 | 48.227 | 336 | −25.37689 | −1.495 | 0.0000 |
| Our DFT code | r2scan+rvv10 (spin) | 500 | Eu2 | 49.533 | 336 | −25.28318 | −1.613 | 0.0000 |
| Our DFT code | r2scan+rvv10 (spin) | 500 | Eu2 | 50.821 | 336 | −25.18562 | −1.685 | 0.0000 |
| Our DFT code | r2scan+rvv10 (spin) | 500 | Eu2 | 52.090 | 336 | −25.08670 | −1.721 | 0.0000 |
| Our DFT code | r2scan+rvv10 (spin) | 500 | Eu2 | 51.920 | 336 | −25.08688 | −1.697 | 0.0000 |
| Our DFT code | r2scan+rvv10 (spin) | 500 | Eu2 | 52.992 | 336 | −24.98822 | −1.669 | 0.0000 |
| Our DFT code | r2scan+rvv10 (spin) | 500 | Eu2 | 54.037 | 336 | −24.89125 | −1.585 | 0.0000 |
| Our DFT code | r2scan+rvv10 (spin) | 500 | Eu2 | 54.492 | 336 | −24.89125 | −1.644 | 0.0000 |
